# The study of self-trapping for S1: Er3Al4O4F13

Its other runs
| Program | Run | Functional | Cutoff or basis | Atoms | k-mesh | Energy (eV) | Levels round the gap (eV) |
| --- | --- | --- | --- | --- | --- | --- | --- |
| VASP | supercell | pbesol | 420 eV | 96 | one point | −660.56913 | 1.726 1.771 7.739 8.035 |
| VASP | supercell | r2scan+rvv10 | 420 eV | 96 | one point | −1132.60480 | 1.381 1.429 8.097 8.243 |
| VASP | supercell distorted for a carrier | pbesol | 420 eV | 96 | one point | −659.37364 | 2.992 3.835 7.677 7.874 |
| VASP | supercell distorted for a carrier | pbesol | 420 eV | 96 | one point | −659.28039 | 2.465 3.843 7.667 7.848 |
| VASP | supercell distorted for a carrier | pbesol | 420 eV | 96 | one point | −659.31632 | 2.435 3.809 7.668 7.855 |
| VASP | supercell distorted for a carrier | pbesol | 420 eV | 96 | one point | −659.40693 | 2.954 3.800 7.678 7.885 |
| VASP | supercell distorted for a carrier | pbesol | 420 eV | 96 | one point | −658.13345 | 2.896 3.845 7.634 7.889 |
| VASP | supercell distorted for a carrier | pbesol | 420 eV | 96 | one point | −658.34692 | 1.874 2.861 7.661 7.854 |
| VASP | supercell distorted for a carrier | pbesol | 420 eV | 96 | one point | −658.87105 | 3.222 3.891 7.658 7.859 |
| VASP | supercell distorted for a carrier | r2scan+rvv10 | 420 eV | 96 | one point | −1131.42860 | 2.744 3.547 7.994 8.087 |
| VASP | supercell distorted for a carrier | r2scan+rvv10 | 420 eV | 96 | one point | −1131.35247 | 2.139 3.524 7.964 8.034 |
| VASP | supercell | pbesol | 420 eV | 96 | one point | −660.56752 | 1.732 1.778 7.736 8.027 |
| VASP | supercell | pbesol | 420 eV | 96 | one point | −660.56573 | 1.732 1.778 7.737 8.019 |
| VASP | supercell distorted for a carrier | pbesol | 420 eV | 96 | one point | −659.96052 | 2.616 2.722 7.703 7.903 |
| VASP | supercell distorted for a carrier | pbesol | 420 eV | 96 | one point | −659.29535 | 2.442 3.818 7.671 7.852 |
| VASP | supercell distorted for a carrier | r2scan+rvv10 | 420 eV | 96 | one point | −1131.35940 | 2.134 3.513 7.971 8.047 |
